# Thermal expansion and heat capacity: Al3Co2Cu9B2P2Cl36, polymorph S186

The nominal charges in Al3Co2Cu9B2P2Cl36 are Al +3, Co +3, Cu +1, B +3, P +3 and Cl -1.

Thermal expansion and heat capacity of polymorph S186, from harmonic phonons in the learned potential
| At 300 K | Value | Error bar | The bar covers |
| --- | --- | --- | --- |
| Volume expansion, first order (10⁻⁶/K) | 103.0 | ±32.1 | supercell, mesh and strain; the two theories |
| Volume expansion, quasi-harmonic over volume (10⁻⁶/K) | 133.5 | ±32.5 | the two theories; the fit's range |
| Grüneisen parameter, αBV/Cv | 0.82 | ±0.25 | supercell, mesh and strain; the two theories |
| Cp (J/(K mol of atoms)) | 22.80 | ±0.41 | supercell, mesh and strain; the expansion's bar |
| Vibrational entropy (J/(K mol of atoms)) | 35.70 | ±0.01 | supercell, mesh and strain |
| Static bulk modulus (GPa) | 12.2 | ±0.1 | supercell, mesh and strain |
| Bulk modulus, quasi-harmonic over volume (GPa) | 9.3 | ±0.4 | the fit's range |
| Cp (J/(g K)) | 0.578 | ±0.010 | supercell, mesh and strain; the expansion's bar |
| Debye temperature of the hot limit, from the mean square frequency (K) | 508 | not calculated | nothing |

Linear expansion of S186 at 300 K, to first order (10⁻⁶/K)
| Run | Along a | Along b | Along c | Least principal value | Middle | Greatest |
| --- | --- | --- | --- | --- | --- | --- |
| Main | 31.4 | 18.7 | 42.7 | 9.5 | 27.6 | 65.9 |
| Repeated with other settings | 27.6 | 12.9 | 40.2 | 6.3 | 34.9 | 71.7 |

Against temperature
| T (K) | Volume expansion, first order (10⁻⁶/K) | Volume expansion, quasi-harmonic over volume (10⁻⁶/K) | Cp, first order (J/(g K)) | Bulk modulus, quasi-harmonic over volume (GPa) |
| --- | --- | --- | --- | --- |
| 100 | 85.8 | 96.7 | 0.378 | 11.1 |
| 200 | 99.3 | 119.0 | 0.517 | 10.2 |
| 300 | 103.0 | 133.5 | 0.578 | 9.3 |
| 400 | 104.4 | 148.3 | 0.610 | 8.4 |

Sources of the error bar on the first-order volume expansion of S186, added in quadrature
| Source | Arithmetic | Change (10⁻⁶/K) |
| --- | --- | --- |
| supercell, mesh and strain | 112.83 − 102.97 | 9.86 |
| the two theories | 133.47 − 102.97 | 30.50 |

Limits and warnings
No bar covers anharmonicity beyond the quasi-harmonic level or the functional's error.
For these phonons DFT's structure of S186 was relaxed afresh in the learned potential, which changed it by 3.9% in volume and up to 0.58 Å in an atom's place. The phonons are those of the result, which can differ from the search's structure too.
With the force constants interpolated between the supercell's own wave vectors, S186 has imaginary modes down to 0.08i THz, which are left out of any sum that meets them. At q = (−1/13, 1/13, 1/13) in the conventional cell's reciprocal axes, interpolation gives 0.08i THz, and a supercell that holds that wave vector gives 0.18 THz. So that mode is an artefact of the interpolation.
The potential has no spins, so magnetic order, its heat capacity and its coupling to the lattice are left out.
In S186 53% of the rms force at 600 K isn't harmonic, so its values at that temperature and above are rough.
For Cu in S186 57% of the rms force isn't harmonic at 300 K, so that element's motion is rough from there.
No separate long-range electric term is added to the phonons, so the splitting of longitudinal from transverse optical modes is missing at Γ and rough near it.
Values above room temperature assume that the phase survives.

Wall time and hardware
The relaxation and the phonons at rest, under strain and at each volume, with their tests, in the learned potential, for S186 (54 atoms in the cell): 70 s on one H100 and 20 CPU cores, both shared with up to five other calculations.


